# A search for the first decomposition for F1-1: NaInAgHgO2

Its self-consistent runs, the preliminary ones and those for corrections included. Energies and band edges depend on the cutoff and k-points, and different programs and functionals share no zero
| Program | Functional | Cutoff (eV) | Cell | Å³/atom | k-points | Energy (eV) | Pressure (GPa) | Largest force (eV/Å) |
| --- | --- | --- | --- | --- | --- | --- | --- | --- |
| VASP | r2scan+rvv10 (spin) | 500 | Ag6Hg2 | 18.303 | 9 | −209.60367 |  | 0.0257 |
| VASP | r2scan+rvv10 | 600 | Ag6Hg2 | 17.900 | 12 | −210.14718 | 0.044 | 0.0015 |
| VASP | r2scan+rvv10 (spin) | 500 | Ag6Hg2 | 17.900 | 24 | −209.84888 |  | 0.0393 |
| VASP | r2scan+rvv10 | 500 | Ag6Hg2 | 17.900 | 24 | −209.84888 |  | 0.0334 |
| VASP | r2scan+rvv10 | 600 | Ag6Hg2 | 17.900 | 40 | −209.99710 | 0.100 | 0.0469 |
| VASP | r2scan+rvv10 (spin) | 500 | Na1In1O2 | 12.319 | 16 | −44.80788 |  | 0.0044 |
| VASP | r2scan+rvv10 | 600 | Na1In1O2 | 12.191 | 10 | −44.80695 | 0.008 | 0.0066 |
| VASP | r2scan+rvv10 | 600 | Na1In1O2 | 12.191 | 58 | −44.80819 | 0.013 | 0.0074 |
| VASP | r2scan+rvv10 (spin) | 500 | Ag7In1 | 17.959 | 4 | −153.78004 |  | 0.0000 |
| VASP | r2scan+rvv10 | 600 | Ag7In1 | 17.480 | 8 | −154.19509 | 0.018 | 0.0000 |
| VASP | r2scan+rvv10 (spin) | 500 | Ag7In1 | 17.480 | 16 | −153.73629 |  | 0.0000 |
| VASP | r2scan+rvv10 | 500 | Ag7In1 | 17.480 | 16 | −153.73629 |  | 0.0000 |
| VASP | r2scan+rvv10 | 600 | Ag7In1 | 17.480 | 20 | −153.85460 | −0.093 | 0.0000 |
| VASP | r2scan+rvv10 (spin) | 500 | In1Ag5 | 18.108 | 16 | −116.28950 |  | 0.0763 |
| VASP | r2scan+rvv10 | 600 | In1Ag5 | 17.674 | 27 | −116.34203 | −0.015 | 0.0011 |
| VASP | r2scan+rvv10 (spin) | 500 | In1Ag5 | 17.674 | 77 | −116.18561 |  | 0.0295 |
| VASP | r2scan+rvv10 | 500 | In1Ag5 | 17.674 | 77 | −116.18561 |  | 0.0284 |
| VASP | r2scan+rvv10 | 600 | In1Ag5 | 17.674 | 150 | −116.30454 | 0.012 | 0.0165 |
| VASP | r2scan+rvv10 (spin) | 500 | Na1Hg12 | 26.376 | 4 | −588.18298 |  | 0.0687 |
| VASP | r2scan+rvv10 | 600 | Na1Hg12 | 25.212 | 4 | −588.32665 | 0.044 | 0.0063 |
| VASP | r2scan+rvv10 (spin) | 500 | Na1Hg12 | 25.212 | 11 | −588.39869 |  | 0.0333 |
| VASP | r2scan+rvv10 | 500 | Na1Hg12 | 25.212 | 11 | −588.39869 |  | 0.0354 |
| VASP | r2scan+rvv10 | 600 | Na1Hg12 | 25.212 | 18 | −588.51645 | −0.293 | 0.0432 |
| VASP | r2scan+rvv10 (spin) | 500 | Na1Hg5 | 25.697 | 13 | −247.74716 |  | 0.1355 |
| VASP | r2scan+rvv10 | 600 | Na1Hg5 | 24.085 | 17 | −247.62305 | 0.017 | 0.0040 |
| VASP | r2scan+rvv10 (spin) | 500 | Na1Hg5 | 24.085 | 55 | −247.59326 |  | 0.1284 |
| VASP | r2scan+rvv10 | 500 | Na1Hg5 | 24.085 | 55 | −247.59326 |  | 0.1299 |
| VASP | r2scan+rvv10 | 600 | Na1Hg5 | 24.085 | 93 | −247.61632 | 0.027 | 0.0920 |
| VASP | r2scan+rvv10 | 600 | Na1Hg5 | 23.908 | 93 | −247.65112 | −0.052 | 0.0083 |
| VASP | r2scan+rvv10 (spin) | 500 | Ag4Hg1 | 18.189 | 11 | −123.69306 |  | 0.0920 |
| VASP | r2scan+rvv10 | 600 | Ag4Hg1 | 17.770 | 18 | −123.72360 | 0.009 | 0.0055 |
| VASP | r2scan+rvv10 (spin) | 500 | Ag4Hg1 | 17.770 | 42 | −123.62653 |  | 0.0154 |
| VASP | r2scan+rvv10 | 500 | Ag4Hg1 | 17.770 | 42 | −123.62653 |  | 0.0163 |
| VASP | r2scan+rvv10 | 600 | Ag4Hg1 | 17.770 | 75 | −123.74659 | −0.081 | 0.0126 |
| VASP | r2scan+rvv10 (spin) | 500 | In6Ag20 | 18.264 | 6 | −509.82099 |  | 0.0572 |
| VASP | r2scan+rvv10 | 600 | In6Ag20 | 17.925 | 6 | −510.48125 | 0.026 | 0.0026 |
| VASP | r2scan+rvv10 (spin) | 500 | In6Ag20 | 17.925 | 12 | −509.89207 |  | 0.0485 |
| VASP | r2scan+rvv10 | 500 | In6Ag20 | 17.925 | 12 | −509.89208 |  | 0.0496 |
| VASP | r2scan+rvv10 | 600 | In6Ag20 | 17.925 | 20 | −510.19370 | 0.001 | 0.0535 |
| VASP | r2scan+rvv10 (spin) | 500 | Na1Hg7 | 26.205 | 4 | −344.94080 |  | 0.0000 |
| VASP | r2scan+rvv10 | 600 | Na1Hg7 | 24.999 | 8 | −344.84353 | −0.005 | 0.0000 |
| VASP | r2scan+rvv10 (spin) | 500 | Na1Hg7 | 24.999 | 10 | −344.88445 |  | 0.0000 |
| VASP | r2scan+rvv10 | 500 | Na1Hg7 | 24.999 | 10 | −344.88445 |  | 0.0000 |
| VASP | r2scan+rvv10 | 600 | Na1Hg7 | 24.999 | 16 | −344.92455 | −0.397 | 0.0000 |
| VASP | r2scan+rvv10 (spin) | 500 | Na2Hg6 | 24.513 | 9 | −300.58284 |  | 0.1014 |
| VASP | r2scan+rvv10 | 600 | Na2Hg6 | 23.317 | 12 | −300.44864 | 0.069 | 0.0190 |
| VASP | r2scan+rvv10 (spin) | 500 | Na2Hg6 | 23.317 | 20 | −300.35881 |  | 0.0416 |
| VASP | r2scan+rvv10 | 500 | Na2Hg6 | 23.317 | 20 | −300.35881 |  | 0.0425 |
| VASP | r2scan+rvv10 | 600 | Na2Hg6 | 23.317 | 40 | −300.43503 | 0.073 | 0.0446 |
| VASP | r2scan+rvv10 | 600 | Na2Hg6 | 23.305 | 40 | −300.48978 | −0.009 | 0.0006 |
| VASP | r2scan+rvv10 (spin) | 500 | Ag8Hg1 | 17.832 | 9 | −198.20646 |  | 0.0385 |
| VASP | r2scan+rvv10 | 600 | Ag8Hg1 | 17.386 | 11 | −198.83191 | 0.036 | 0.0005 |
| VASP | r2scan+rvv10 (spin) | 500 | Ag8Hg1 | 17.386 | 26 | −198.59508 |  | 0.0530 |
| VASP | r2scan+rvv10 | 500 | Ag8Hg1 | 17.386 | 26 | −198.59508 |  | 0.0502 |
| VASP | r2scan+rvv10 | 600 | Ag8Hg1 | 17.386 | 42 | −198.79033 | 0.058 | 0.0717 |
| VASP | r2scan+rvv10 (spin) | 500 | In2Ag6 | 18.309 | 12 | −157.32860 |  | 0.1555 |
| VASP | r2scan+rvv10 | 600 | In2Ag6 | 18.011 | 16 | −157.54339 | 0.053 | 0.0097 |
| VASP | r2scan+rvv10 (spin) | 500 | In2Ag6 | 18.011 | 39 | −157.42778 |  | 0.0409 |
| VASP | r2scan+rvv10 | 500 | In2Ag6 | 18.011 | 39 | −157.42778 |  | 0.0406 |
| VASP | r2scan+rvv10 | 600 | In2Ag6 | 18.011 | 63 | −157.52981 | 0.137 | 0.0163 |
| VASP | r2scan+rvv10 (spin) | 500 | Na1Hg8 | 26.141 | 8 | −393.52487 |  | 0.0274 |
| VASP | r2scan+rvv10 | 600 | Na1Hg8 | 24.580 | 9 | −393.82194 | 0.025 | 0.0018 |
| VASP | r2scan+rvv10 (spin) | 500 | Na1Hg8 | 24.580 | 26 | −393.67619 |  | 0.0370 |
| VASP | r2scan+rvv10 | 500 | Na1Hg8 | 24.580 | 26 | −393.67619 |  | 0.0370 |
| VASP | r2scan+rvv10 | 600 | Na1Hg8 | 24.580 | 31 | −393.72733 | −0.049 | 0.0404 |
| VASP | r2scan+rvv10 (spin) | 500 | Na1Hg4 | 24.967 | 15 | −198.69727 |  | 0.0294 |
| VASP | r2scan+rvv10 | 600 | Na1Hg4 | 23.930 | 23 | −198.96729 | −0.085 | 0.0054 |
| VASP | r2scan+rvv10 (spin) | 500 | Na1Hg4 | 23.930 | 72 | −198.89833 |  | 0.0873 |
| VASP | r2scan+rvv10 | 500 | Na1Hg4 | 23.930 | 72 | −198.89833 |  | 0.0879 |
| VASP | r2scan+rvv10 | 600 | Na1Hg4 | 23.930 | 112 | −198.92159 | 0.100 | 0.0946 |
| VASP | r2scan+rvv10 (spin) | 500 | Ag7Hg1 | 17.896 | 4 | −179.56060 |  | 0.0000 |
| VASP | r2scan+rvv10 | 600 | Ag7Hg1 | 17.544 | 8 | −179.94790 | −0.030 | 0.0000 |
| VASP | r2scan+rvv10 (spin) | 500 | Ag7Hg1 | 17.544 | 16 | −179.97373 |  | 0.0000 |
| VASP | r2scan+rvv10 | 500 | Ag7Hg1 | 17.544 | 16 | −179.97374 |  | 0.0000 |
| VASP | r2scan+rvv10 | 600 | Ag7Hg1 | 17.544 | 20 | −180.09705 | −0.594 | 0.0000 |
| VASP | r2scan+rvv10 (spin) | 500 | Ag4In1 | 18.199 | 18 | −97.61714 |  | 0.0451 |
| VASP | r2scan+rvv10 | 600 | Ag4In1 | 17.820 | 33 | −97.54332 | 0.070 | 0.0049 |
| VASP | r2scan+rvv10 (spin) | 500 | Ag4In1 | 17.820 | 78 | −97.45820 |  | 0.0335 |
| VASP | r2scan+rvv10 | 500 | Ag4In1 | 17.820 | 78 | −97.45820 |  | 0.0324 |
| VASP | r2scan+rvv10 | 600 | Ag4In1 | 17.820 | 143 | −97.53475 | −0.059 | 0.0394 |
| VASP | r2scan+rvv10 (spin) | 500 | Na3Hg13 | 25.353 | 7 | −645.34961 |  | 0.1240 |
| VASP | r2scan+rvv10 | 600 | Na3Hg13 | 23.772 | 9 | −645.59242 | −0.040 | 0.0196 |
| VASP | r2scan+rvv10 (spin) | 500 | Na3Hg13 | 23.772 | 18 | −645.18585 |  | 0.0887 |
| VASP | r2scan+rvv10 | 500 | Na3Hg13 | 23.772 | 18 | −645.18585 |  | 0.0880 |
| VASP | r2scan+rvv10 | 600 | Na3Hg13 | 23.772 | 32 | −645.29349 | 0.349 | 0.1122 |
| VASP | r2scan+rvv10 | 600 | Na3Hg13 | 23.839 | 32 | −645.45360 | −0.039 | 0.0115 |
| VASP | r2scan+rvv10 (spin) | 500 | Na1Hg15 | 26.736 | 6 | −734.31221 |  | 0.0667 |
| VASP | r2scan+rvv10 | 600 | Na1Hg15 | 25.162 | 8 | −734.54743 | 0.044 | 0.0066 |
| VASP | r2scan+rvv10 (spin) | 500 | Na1Hg15 | 25.162 | 10 | −734.45143 |  | 0.0353 |
| VASP | r2scan+rvv10 | 500 | Na1Hg15 | 25.162 | 10 | −734.45142 |  | 0.0352 |
| VASP | r2scan+rvv10 | 600 | Na1Hg15 | 25.162 | 21 | −734.53965 | −0.079 | 0.0511 |
| VASP | r2scan+rvv10 (spin) | 500 | Hg1Ag3 | 18.316 | 12 | −104.90160 |  | 0.0000 |
| VASP | r2scan+rvv10 | 600 | Hg1Ag3 | 17.886 | 18 | −105.02318 | −0.137 | 0.0000 |
| VASP | r2scan+rvv10 (spin) | 500 | Hg1Ag3 | 17.886 | 48 | −104.91460 |  | 0.0000 |
| VASP | r2scan+rvv10 | 500 | Hg1Ag3 | 17.886 | 48 | −104.91461 |  | 0.0000 |
| VASP | r2scan+rvv10 | 600 | Hg1Ag3 | 17.886 | 153 | −104.97506 | 0.248 | 0.0000 |
| VASP | r2scan+rvv10 (spin) | 500 | Hg13Na2 | 26.019 | 6 | −641.48812 |  | 0.0659 |
| VASP | r2scan+rvv10 | 600 | Hg13Na2 | 24.072 | 9 | −641.43469 | −0.020 | 0.0039 |
| VASP | r2scan+rvv10 (spin) | 500 | Hg13Na2 | 24.072 | 23 | −641.20605 |  | 0.0428 |
| VASP | r2scan+rvv10 | 500 | Hg13Na2 | 24.072 | 23 | −641.20605 |  | 0.0457 |
| VASP | r2scan+rvv10 | 600 | Hg13Na2 | 24.072 | 44 | −641.27173 | 0.426 | 0.0602 |
| VASP | r2scan+rvv10 | 600 | Hg13Na2 | 24.209 | 44 | −641.33403 | −0.060 | 0.0109 |
| VASP | r2scan+rvv10 (spin) | 500 | Na1Hg11 | 26.291 | 9 | −539.60162 |  | 0.0712 |
| VASP | r2scan+rvv10 | 600 | Na1Hg11 | 24.133 | 12 | −540.19858 | −0.013 | 0.0245 |
| VASP | r2scan+rvv10 | 600 | Na1Hg11 | 24.591 | 15 | −539.87875 | 0.046 | 0.0056 |
| VASP | r2scan+rvv10 | 600 | Na1Hg11 | 24.474 | 15 | −539.87636 | 0.024 | 0.0095 |
| VASP | r2scan+rvv10 (spin) | 500 | Na1Hg11 | 24.474 | 38 | −539.74959 |  | 0.1086 |
| VASP | r2scan+rvv10 | 500 | Na1Hg11 | 24.474 | 38 | −539.74959 |  | 0.1084 |
| VASP | r2scan+rvv10 | 600 | Na1Hg11 | 24.474 | 56 | −539.77110 | 0.310 | 0.1232 |
